# The filling of voids for S2: Ga2Sb5F21

Its self-consistent runs, the preliminary ones and those for corrections included. Energies and band edges depend on the cutoff and k-points, and different programs and functionals share no zero
| Program | Functional | Cutoff (eV) | Cell | Å³/atom | k-points | Energy (eV) | Pressure (GPa) | Largest force (eV/Å) |
| --- | --- | --- | --- | --- | --- | --- | --- | --- |
| VASP | r2scan+rvv10 (spin) | 500 | Ga2Sb5F21 | 14.292 | 10 | −280.19535 |  | 0.0486 |
| VASP | r2scan+rvv10 | 600 | Ga2Sb5F21 | 14.213 | 6 | −280.16741 | 0.051 | 0.0181 |
| VASP | r2scan+rvv10 (spin) | 500 | Ga2Sb5F21H1 | 15.861 | 8 | −279.72634 |  | 2.3801 |
| VASP | r2scan+rvv10 (spin) | 500 | Ga2Sb5F21H1 | 15.400 | 7 | −279.59234 |  | 6.0322 |
| VASP | r2scan+rvv10 | 600 | Ga2Sb5F21H1 | 14.210 | 11 | −281.61248 | −0.117 | 0.0563 |
| VASP | r2scan+rvv10 | 600 | Ga2Sb5F21H1 | 14.245 | 13 | −281.72670 | −0.002 | 0.0113 |
| VASP | r2scan+rvv10 (spin) | 500 | Ga2Sb5F21H1 | 14.245 | 10 | −282.04562 |  | 0.2012 |
| VASP | r2scan+rvv10 (spin) | 600 | Ga2Sb5F21H1 | 14.307 | 10 | −282.06437 | 0.001 | 0.0062 |
| VASP | r2scan+rvv10 | 500 | Ga2Sb5F21H1 | 14.307 | 7 | −281.69291 |  | 0.1757 |
| VASP | r2scan+rvv10 (spin) | 500 | Ga2Sb5F21H1 | 14.307 | 7 | −282.06606 |  | 0.0767 |
| VASP | r2scan+rvv10 (spin) | 600 | Ga2Sb5F21H1 | 14.304 | 31 | −282.06260 | −0.004 | 0.0054 |
| VASP | r2scan+rvv10 | 600 | Ga2Sb5F21H1 | 14.226 | 10 | −281.71955 | −0.008 | 0.0042 |
| VASP | r2scan+rvv10 | 600 | Ga2Sb5F21H1 | 14.236 | 31 | −281.72801 | 0.004 | 0.0022 |
| VASP | r2scan+rvv10 | 600 | Ga2Sb5F21H1 | 14.247 | 58 | −281.72738 | −0.025 | 0.0109 |
| VASP | r2scan+rvv10 (spin) | 500 | Ga2F6 | 11.514 | 13 | −62.15331 |  | 0.0477 |
| VASP | r2scan+rvv10 | 600 | Ga2F6 | 11.168 | 10 | −62.16987 | −0.005 | 0.0019 |
| VASP | r2scan+rvv10 | 600 | Ga2F6 | 11.168 | 32 | −62.17034 | −0.068 | 0.0022 |
| VASP | r2scan+rvv10 (spin) | 500 | F2H2 | 8.729 | 34 | −19.13009 |  | 0.0816 |
| VASP | r2scan+rvv10 | 600 | F2H2 | 8.233 | 24 | −19.13858 | 0.003 | 0.0064 |
| VASP | r2scan+rvv10 | 600 | F2H2 | 8.233 | 111 | −19.13857 | −0.187 | 0.0071 |
| VASP | r2scan+rvv10 (spin) | 500 | Sb2F6 | 16.070 | 14 | −87.51770 |  | 0.1618 |
| VASP | r2scan+rvv10 | 600 | Sb2F6 | 15.510 | 12 | −87.50098 | 0.102 | 0.0138 |
| VASP | r2scan+rvv10 | 600 | Sb2F6 | 15.510 | 40 | −87.50166 | 0.023 | 0.0176 |
| VASP | r2scan+rvv10 (spin) | 600 | Ga2Sb5F21H1 | 14.304 | 31 | −282.06283 | 0.334 | 0.0120 |
